# Optical properties: RbXeF3, polymorph S3

The nominal charges in RbXeF3 are Rb +1, Xe +2 and F -1.

Optical properties of RbXeF3 in polymorph S3
Structure: S3 (C2/m), 20 atoms
Method: independent electrons in r²SCAN+rVV10, shifted by 1.43 eV to HSE06's gap
Left out: excitons, local fields (not in the ±; a field response has them), transitions that need a phonon, spin–orbit coupling in the spectrum, bands over 27 eV up
Not in the ±: HSE06's gap may not have fully settled, as a run with more cycles gives a slightly different one


VASP, static dielectric tensor before the shift
     E(ev)        X           Y           Z          XY          YZ          ZX
    0.000000    2.660860    2.213307    3.410683   -0.000000   -0.000000    0.668770

VASP, HSE06's levels at the band edges (eV)
 k-point     3 :       0.5000    0.0000    0.0000
  band No.  band energies     occupation
     75      -1.7101      2.00000
     76      -1.7098      2.00000
     77       2.0032      0.00000
     78       2.0109      0.00000
 k-point     7 :       0.0000    0.0000    0.5000
  band No.  band energies     occupation
     75      -1.7596      2.00000
     76      -1.7586      2.00000
     77       1.4055      0.00000
     78       1.7237      0.00000

Direct transitions in r²SCAN+rVV10, with oscillator strengths f along x, y, z
lowest: 1.725 eV at (0, 0, 0.5), (F p 95%) → (Xe p 48% and F p 42%), f = 0.0000, 0.0000, 0.0000
no single one among the 20 lowest at each point (from at most the 11 highest filled bands to at most the 7 lowest empty ones) has f ≥ 0.05

First and highest prominent peaks of the mean ε₂ below 13 eV
3.94 eV: 0.48, F p → Xe p 50% and F p → F p 38%
7.38 eV: 5.71, F p → Xe p 46% and F p → F p 35%
11.20 eV: 1.20, F p → Xe d 19% and F p → Rb d 14%

Highest prominent peak of the loss function below 25 eV
8.4 eV: 0.97
at the end of that range it is higher, 1.30, so that peak isn't the main loss
the last 2 eV aren't reliable (no local fields, and the bands are running out)

Colour of daylight after 10 µm (CIELAB)
after the shift: L* 100, a* 0, b* 0
with no shift: L* 5, a* 33, b* 5

Values (± is the change between k-meshes, and at least the last digit)
Gap in r²SCAN+rVV10 (eV): 1.69
Gap in HSE06 (eV): 3.12 ± 0.01
Least direct gap after the shift (eV): 3.15 ± 0.01
Gap in HSE06 with r²SCAN's spin–orbit change (eV): 3.16 ± 0.01
Mean electronic permittivity after the shift: 2.51 ± 0.01
Most that the missing bands could add to it, by the sum rule: 0.28
Mean permittivity with no shift: 2.76
Mean index at 589 nm: 1.601 ± 0.004
Birefringence at 589 nm without local fields: 0.418 ± 0.006
Abbe number: 29 ± 1
Energy at which absorption first reaches 1 per µm (eV): 3.43 ± 0.01
Absorption 0.5 eV above the least direct gap (1/µm): 2.5 ± 0.9
Exciton's radius in the hydrogen model (Å): 0.8 (under the model's least radius, 8; binding: no value)
Ideal solar efficiency of a 500 nm film (%): 1.6 ± 0.1
Solar limit of a perfect absorber with the same gap (%): 3.3 ± 0.1



Wall time and hardware
Rough PBE steps, only to start the orbitals (for the spectrum), in VASP at 600 eV, 20 atoms of S3 (C2/m), 18 k-points, 96 bands: 26 s on 60 CPU cores (AMD EPYC)
r²SCAN+rVV10, self-consistent (for the spectrum), in VASP at 600 eV, 20 atoms of S3 (C2/m), 18 k-points, 96 bands: 118 s on 60 CPU cores (AMD EPYC)
r²SCAN+rVV10, dielectric function at the held density (for the spectrum), in VASP at 600 eV, 20 atoms of S3 (C2/m), 8 k-points, 210 bands: 43 s on 60 CPU cores (AMD EPYC)
r²SCAN+rVV10, dielectric function at the held density (for the spectrum), in VASP at 600 eV, 20 atoms of S3 (C2/m), 30 k-points, 220 bands: 111 s on 60 CPU cores (AMD EPYC)
r²SCAN+rVV10, dipoles at single k-points at the held density (for the spectrum), in VASP at 600 eV, 20 atoms of S3 (C2/m), 3 k-points, 120 bands: 28 s on 60 CPU cores (AMD EPYC)
Rough PBE steps, only to start the orbitals (for HSE06's gap), in VASP at 500 eV, 20 atoms of S3 (C2/m), 10 k-points, 95 bands: 22 s on 60 CPU cores (Intel(R) Xeon(R) Processor)
r²SCAN, self-consistent (for HSE06's gap), in VASP at 500 eV, 20 atoms of S3 (C2/m), 10 k-points, 95 bands: 71 s on 60 CPU cores (Intel(R) Xeon(R) Processor)
r²SCAN, continued with the band edges' points (for HSE06's gap), in VASP at 500 eV, 20 atoms of S3 (C2/m), 10 k-points, 96 bands: 38 s on 60 CPU cores (Intel(R) Xeon(R) Processor)
HSE06, self-consistent from converged r²SCAN orbitals (for HSE06's gap), in VASP at 500 eV, 20 atoms of S3 (C2/m), 10 k-points, 84 bands: 555 s on 60 CPU cores (Intel(R) Xeon(R) Processor)
Rough PBE steps, only to start the orbitals (for the error bar of HSE06's gap), in VASP at 500 eV, 20 atoms of S3 (C2/m), 4 k-points, 96 bands: 9 s on 60 CPU cores (Intel(R) Xeon(R) Processor)
r²SCAN, self-consistent (for the error bar of HSE06's gap), in VASP at 500 eV, 20 atoms of S3 (C2/m), 4 k-points, 96 bands: 47 s on 60 CPU cores (Intel(R) Xeon(R) Processor)
r²SCAN, continued with the band edges' points (for the error bar of HSE06's gap), in VASP at 500 eV, 20 atoms of S3 (C2/m), 6 k-points, 95 bands: 33 s on 60 CPU cores (Intel(R) Xeon(R) Processor)
HSE06, self-consistent from converged r²SCAN orbitals (for the error bar of HSE06's gap), in VASP at 500 eV, 20 atoms of S3 (C2/m), 6 k-points, 90 bands: 143 s on 60 CPU cores (Intel(R) Xeon(R) Processor)
Rough PBE steps, only to start the orbitals (for the spin–orbit change), in VASP at 500 eV, 20 atoms of S3 (C2/m), 4 k-points, 96 bands: 14 s on 60 CPU cores (Intel(R) Xeon(R) Processor)
r²SCAN, self-consistent (for the spin–orbit change), in VASP at 500 eV, 20 atoms of S3 (C2/m), 4 k-points, 96 bands: 36 s on 60 CPU cores (Intel(R) Xeon(R) Processor)
r²SCAN, continued with the band edges' points (for the spin–orbit change), in VASP at 500 eV, 20 atoms of S3 (C2/m), 6 k-points, 95 bands: 46 s on 60 CPU cores (Intel(R) Xeon(R) Processor)
Rough PBE steps, only to start the orbitals of spinors (for the spin–orbit change), in VASP at 500 eV, 20 atoms of S3 (C2/m), 4 k-points, 189 bands: 48 s on 60 CPU cores (Intel(R) Xeon(R) Processor)
r²SCAN with spin–orbit coupling, self-consistent (for the spin–orbit change), in VASP at 500 eV, 20 atoms of S3 (C2/m), 4 k-points, 189 bands: 160 s on 60 CPU cores (Intel(R) Xeon(R) Processor)
r²SCAN with spin–orbit coupling, continued with the band edges' points (for the spin–orbit change), in VASP at 500 eV, 20 atoms of S3 (C2/m), 6 k-points, 190 bands: 140 s on 60 CPU cores (Intel(R) Xeon(R) Processor)

Further known sources of error: the limited number of empty bands; the electrons' incomplete convergence.
